# A search for the first reaction for S4: NaZn2AsSe

Its self-consistent runs, the preliminary ones and those for corrections included. Energies and band edges depend on the cutoff and k-points, and different programs and functionals share no zero
| Program | Functional | Cutoff (eV) | Cell | Å³/atom | k-points | Energy (eV) | Pressure (GPa) | Largest force (eV/Å) |
| --- | --- | --- | --- | --- | --- | --- | --- | --- |
| VASP | r2scan+rvv10 (spin) | 500 | Zn1Se1 | 22.706 | 10 | −24.29481 |  | 0.0000 |
| VASP | r2scan+rvv10 | 600 | Zn1Se1 | 22.578 | 8 | −24.25036 | −0.082 | 0.0000 |
| VASP | r2scan+rvv10 | 600 | Zn1Se1 | 22.578 | 22 | −24.31067 | −0.238 | 0.0000 |
| VASP | r2scan+rvv10 (spin) | 500 | Na1Zn4As3 | 20.138 | 8 | −82.87918 |  | 0.1305 |
| VASP | r2scan+rvv10 | 600 | Na1Zn4As3 | 19.825 | 8 | −82.88875 | −0.038 | 0.0118 |
| VASP | r2scan+rvv10 | 600 | Na1Zn4As3 | 19.825 | 28 | −82.90864 | 0.006 | 0.0146 |
| VASP | r2scan+rvv10 | 600 | Na1Zn4As3 | 19.825 | 20 | −82.89193 | 0.011 | 0.0151 |
| VASP | r2scan+rvv10 (spin) | 500 | Na16Zn12Se20 | 22.815 | 4 | −488.94124 |  | 0.1172 |
| VASP | r2scan+rvv10 | 600 | Na16Zn12Se20 | 22.121 | 3 | −488.89420 | 0.017 | 0.0165 |
| VASP | r2scan+rvv10 | 600 | Na16Zn12Se20 | 22.121 | 11 | −489.11726 | 0.032 | 0.0215 |
| VASP | r2scan+rvv10 (spin) | 500 | Zn8As16 | 23.190 | 6 | −301.55216 |  | 0.1825 |
| VASP | r2scan+rvv10 | 600 | Zn8As16 | 22.945 | 6 | −301.59423 | −0.024 | 0.0111 |
| VASP | r2scan+rvv10 | 600 | Zn8As16 | 22.945 | 22 | −301.66645 | 0.032 | 0.0265 |
| VASP | r2scan+rvv10 | 600 | Zn8As16 | 22.945 | 17 | −301.66320 | 0.004 | 0.0263 |
| VASP | r2scan+rvv10 (spin) | 500 | Zn2O2 | 11.788 | 21 | −35.15906 |  | 0.0176 |
| VASP | r2scan+rvv10 | 600 | Zn2O2 | 11.757 | 10 | −35.15202 | −0.087 | 0.0009 |
| VASP | r2scan+rvv10 | 600 | Zn2O2 | 11.757 | 48 | −35.15797 | −0.015 | 0.0007 |
| VASP | r2scan+rvv10 (spin) | 500 | Na2Zn2As2 | 20.023 | 12 | −55.33069 |  | 0.0249 |
| VASP | r2scan+rvv10 | 600 | Na2Zn2As2 | 19.779 | 12 | −55.33343 | −0.006 | 0.0091 |
| VASP | r2scan+rvv10 | 600 | Na2Zn2As2 | 19.779 | 39 | −55.38113 | 0.061 | 0.0137 |
| VASP | r2scan+rvv10 | 600 | Na2Zn2As2 | 19.779 | 24 | −55.38349 | 0.058 | 0.0148 |
| VASP | r2scan+rvv10 (spin) | 500 | Na8Zn8Se12 | 23.282 | 6 | −292.89008 |  | 0.0422 |
| VASP | r2scan+rvv10 | 600 | Na8Zn8Se12 | 22.770 | 4 | −292.90441 | 0.014 | 0.0122 |
| VASP | r2scan+rvv10 | 600 | Na8Zn8Se12 | 22.770 | 14 | −292.93513 | 0.047 | 0.0120 |
| VASP | r2scan+rvv10 (spin) | 500 | Na12Zn2Se8 | 24.372 | 4 | −196.17666 |  | 0.0349 |
| VASP | r2scan+rvv10 | 600 | Na12Zn2Se8 | 23.707 | 4 | −196.21555 | 0.022 | 0.0050 |
| VASP | r2scan+rvv10 | 600 | Na12Zn2Se8 | 23.707 | 12 | −196.24381 | 0.072 | 0.0061 |
